# Phonons of S48 in DFT: Pd2SCl6

Calculated with VASP (r²SCAN+rVV10) and phonopy.

## The displacements

| Run | Atom | Displacement (Å) | Energy above the undisplaced cell (meV) | Restoring force over displacement (eV/Å²) | Electronic steps |
| --- | --- | --- | --- | --- | --- |
| 1 | S 1 | 0.0102 −0.0172 −0.0000 | 2.23 | 11.934 | 12 |
| 2 | S 1 | 0.0103 0.0171 0.0000 | 2.93 | 13.693 | 12 |
| 3 | S 1 | 0.0001 0.0019 0.0199 | 2.38 | 12.464 | 11 |
| 4 | S 3 | 0.0102 −0.0172 −0.0000 | 3.03 | 13.821 | 13 |
| 5 | S 3 | 0.0103 0.0171 0.0000 | 2.13 | 11.658 | 12 |
| 6 | S 3 | 0.0001 0.0019 0.0199 | 2.79 | 13.156 | 13 |
| 7 | Cl 5 | 0.0102 −0.0172 −0.0000 | 0.92 | 4.579 | 13 |
| 8 | Cl 5 | 0.0103 0.0171 0.0000 | 1.72 | 8.686 | 12 |
| 9 | Cl 5 | 0.0001 0.0019 0.0199 | 1.81 | 9.535 | 13 |
| 10 | Cl 7 | 0.0102 −0.0172 −0.0000 | 0.95 | 5.004 | 13 |
| 11 | Cl 7 | 0.0103 0.0171 0.0000 | 2.36 | 11.542 | 13 |
| 12 | Cl 7 | 0.0001 0.0019 0.0199 | 1.76 | 8.245 | 13 |
| 13 | Cl 9 | 0.0102 −0.0172 −0.0000 | 2.33 | 11.566 | 13 |
| 14 | Cl 9 | 0.0103 0.0171 0.0000 | 0.99 | 5.024 | 13 |
| 15 | Cl 9 | 0.0001 0.0019 0.0199 | 1.66 | 8.684 | 13 |
| 16 | Cl 11 | 0.0102 −0.0172 −0.0000 | 1.08 | 5.028 | 13 |
| 17 | Cl 11 | 0.0103 0.0171 0.0000 | 2.28 | 11.662 | 12 |
| 18 | Cl 11 | 0.0001 0.0019 0.0199 | 1.60 | 8.700 | 13 |
| 19 | Cl 13 | 0.0102 −0.0172 −0.0000 | 2.25 | 11.204 | 13 |
| 20 | Cl 13 | 0.0103 0.0171 0.0000 | 1.01 | 4.945 | 13 |
| 21 | Cl 13 | 0.0001 0.0019 0.0199 | 1.69 | 8.059 | 12 |
| 22 | Cl 15 | 0.0102 −0.0172 −0.0000 | 2.26 | 11.265 | 12 |
| 23 | Cl 15 | 0.0103 0.0171 0.0000 | 0.96 | 5.029 | 13 |
| 24 | Cl 15 | 0.0001 0.0019 0.0199 | 1.59 | 8.364 | 13 |
| 25 | Cl 17 | 0.0102 −0.0172 −0.0000 | 0.96 | 5.019 | 13 |
| 26 | Cl 17 | 0.0103 0.0171 0.0000 | 2.37 | 11.752 | 13 |
| 27 | Cl 17 | 0.0001 0.0019 0.0199 | 1.75 | 8.229 | 12 |
| 28 | Cl 19 | 0.0102 −0.0172 −0.0000 | 2.28 | 11.505 | 12 |
| 29 | Cl 19 | 0.0103 0.0171 0.0000 | 1.03 | 4.998 | 13 |
| 30 | Cl 19 | 0.0001 0.0019 0.0199 | 1.76 | 8.336 | 13 |
| 31 | Cl 21 | 0.0102 −0.0172 −0.0000 | 1.01 | 4.978 | 13 |
| 32 | Cl 21 | 0.0103 0.0171 0.0000 | 2.31 | 11.488 | 13 |
| 33 | Cl 21 | 0.0001 0.0019 0.0199 | 1.62 | 8.582 | 13 |
| 34 | Cl 23 | 0.0102 −0.0172 −0.0000 | 1.58 | 7.245 | 11 |
| 35 | Cl 23 | 0.0103 0.0171 0.0000 | 2.20 | 11.982 | 12 |
| 36 | Cl 23 | 0.0001 0.0019 0.0199 | 0.60 | 3.112 | 13 |
| 37 | Cl 25 | 0.0102 −0.0172 −0.0000 | 2.19 | 11.991 | 12 |
| 38 | Cl 25 | 0.0103 0.0171 0.0000 | 1.60 | 7.018 | 11 |
| 39 | Cl 25 | 0.0001 0.0019 0.0199 | 0.62 | 3.118 | 13 |
| 40 | Cl 27 | 0.0102 −0.0172 −0.0000 | 1.80 | 8.736 | 10 |
| 41 | Cl 27 | 0.0103 0.0171 0.0000 | 0.85 | 4.601 | 13 |
| 42 | Cl 27 | 0.0001 0.0019 0.0199 | 2.03 | 9.655 | 13 |
| 43 | Pd 29 | 0.0102 −0.0172 −0.0000 | 3.04 | 15.258 | 13 |
| 44 | Pd 29 | 0.0103 0.0171 0.0000 | 3.19 | 15.714 | 13 |
| 45 | Pd 29 | 0.0001 0.0019 0.0199 | 2.90 | 14.101 | 13 |
| 46 | Pd 31 | 0.0102 −0.0172 −0.0000 | 3.05 | 15.277 | 13 |
| 47 | Pd 31 | 0.0103 0.0171 0.0000 | 3.10 | 15.311 | 13 |
| 48 | Pd 31 | 0.0001 0.0019 0.0199 | 2.75 | 14.124 | 13 |
| 49 | Pd 33 | 0.0102 −0.0172 −0.0000 | 3.04 | 15.304 | 13 |
| 50 | Pd 33 | 0.0103 0.0171 0.0000 | 3.06 | 15.357 | 13 |
| 51 | Pd 33 | 0.0001 0.0019 0.0199 | 2.95 | 14.266 | 13 |
| 52 | Pd 35 | 0.0102 −0.0172 −0.0000 | 3.11 | 15.472 | 13 |
| 53 | Pd 35 | 0.0103 0.0171 0.0000 | 3.10 | 15.546 | 13 |
| 54 | Pd 35 | 0.0001 0.0019 0.0199 | 2.76 | 14.064 | 13 |
| 55 | S 1 | −0.0102 0.0172 0.0000 | 2.50 | 11.725 | 13 |
| 56 | S 1 | −0.0103 −0.0171 −0.0000 | 2.36 | 12.759 | 12 |
| 57 | S 1 | −0.0001 −0.0019 −0.0199 | 2.70 | 12.941 | 11 |
| 58 | S 3 | −0.0102 0.0172 0.0000 | 2.29 | 12.848 | 10 |
| 59 | S 3 | −0.0103 −0.0171 −0.0000 | 2.49 | 11.464 | 13 |
| 60 | S 3 | −0.0001 −0.0019 −0.0199 | 2.37 | 12.628 | 12 |
| 61 | Cl 5 | −0.0102 0.0172 0.0000 | 0.90 | 4.560 | 12 |
| 62 | Cl 5 | −0.0103 −0.0171 −0.0000 | 1.84 | 9.146 | 13 |
| 63 | Cl 5 | −0.0001 −0.0019 −0.0199 | 2.11 | 10.044 | 13 |
| 64 | Cl 7 | −0.0102 0.0172 0.0000 | 1.05 | 5.003 | 13 |
| 65 | Cl 7 | −0.0103 −0.0171 −0.0000 | 2.27 | 11.569 | 12 |
| 66 | Cl 7 | −0.0001 −0.0019 −0.0199 | 1.63 | 8.668 | 13 |
| 67 | Cl 9 | −0.0102 0.0172 0.0000 | 2.31 | 11.623 | 13 |
| 68 | Cl 9 | −0.0103 −0.0171 −0.0000 | 1.02 | 5.028 | 13 |
| 69 | Cl 9 | −0.0001 −0.0019 −0.0199 | 1.76 | 8.415 | 13 |
| 70 | Cl 11 | −0.0102 0.0172 0.0000 | 0.93 | 5.044 | 12 |
| 71 | Cl 11 | −0.0103 −0.0171 −0.0000 | 2.38 | 11.669 | 13 |
| 72 | Cl 11 | −0.0001 −0.0019 −0.0199 | 1.80 | 8.297 | 13 |
| 73 | Cl 13 | −0.0102 0.0172 0.0000 | 2.25 | 11.282 | 13 |
| 74 | Cl 13 | −0.0103 −0.0171 −0.0000 | 0.97 | 4.938 | 13 |
| 75 | Cl 13 | −0.0001 −0.0019 −0.0199 | 1.60 | 8.430 | 13 |
| 76 | Cl 15 | −0.0102 0.0172 0.0000 | 2.23 | 11.198 | 13 |
| 77 | Cl 15 | −0.0103 −0.0171 −0.0000 | 1.05 | 5.051 | 12 |
| 78 | Cl 15 | −0.0001 −0.0019 −0.0199 | 1.70 | 8.109 | 13 |
| 79 | Cl 17 | −0.0102 0.0172 0.0000 | 1.04 | 4.999 | 13 |
| 80 | Cl 17 | −0.0103 −0.0171 −0.0000 | 2.32 | 11.701 | 13 |
| 81 | Cl 17 | −0.0001 −0.0019 −0.0199 | 1.62 | 8.608 | 13 |
| 82 | Cl 19 | −0.0102 0.0172 0.0000 | 2.31 | 11.451 | 12 |
| 83 | Cl 19 | −0.0103 −0.0171 −0.0000 | 0.97 | 5.018 | 13 |
| 84 | Cl 19 | −0.0001 −0.0019 −0.0199 | 1.64 | 8.702 | 13 |
| 85 | Cl 21 | −0.0102 0.0172 0.0000 | 0.99 | 5.011 | 13 |
| 86 | Cl 21 | −0.0103 −0.0171 −0.0000 | 2.28 | 11.507 | 13 |
| 87 | Cl 21 | −0.0001 −0.0019 −0.0199 | 1.75 | 8.274 | 13 |
| 88 | Cl 23 | −0.0102 0.0172 0.0000 | 1.26 | 6.932 | 12 |
| 89 | Cl 23 | −0.0103 −0.0171 −0.0000 | 2.78 | 12.950 | 11 |
| 90 | Cl 23 | −0.0001 −0.0019 −0.0199 | 0.64 | 3.094 | 13 |
| 91 | Cl 25 | −0.0102 0.0172 0.0000 | 2.82 | 13.090 | 13 |
| 92 | Cl 25 | −0.0103 −0.0171 −0.0000 | 1.15 | 6.791 | 10 |
| 93 | Cl 25 | −0.0001 −0.0019 −0.0199 | 0.61 | 3.027 | 13 |
| 94 | Cl 27 | −0.0102 0.0172 0.0000 | 1.80 | 9.299 | 13 |
| 95 | Cl 27 | −0.0103 −0.0171 −0.0000 | 0.97 | 4.513 | 11 |
| 96 | Cl 27 | −0.0001 −0.0019 −0.0199 | 1.74 | 9.198 | 12 |
| 97 | Pd 29 | −0.0102 0.0172 0.0000 | 3.08 | 15.346 | 13 |
| 98 | Pd 29 | −0.0103 −0.0171 −0.0000 | 3.09 | 15.668 | 13 |
| 99 | Pd 29 | −0.0001 −0.0019 −0.0199 | 2.74 | 14.074 | 13 |
| 100 | Pd 31 | −0.0102 0.0172 0.0000 | 3.07 | 15.315 | 13 |
| 101 | Pd 31 | −0.0103 −0.0171 −0.0000 | 3.03 | 15.360 | 13 |
| 102 | Pd 31 | −0.0001 −0.0019 −0.0199 | 2.91 | 14.155 | 12 |
| 103 | Pd 33 | −0.0102 0.0172 0.0000 | 3.10 | 15.371 | 13 |
| 104 | Pd 33 | −0.0103 −0.0171 −0.0000 | 3.07 | 15.284 | 13 |
| 105 | Pd 33 | −0.0001 −0.0019 −0.0199 | 2.75 | 14.223 | 13 |
| 106 | Pd 35 | −0.0102 0.0172 0.0000 | 3.09 | 15.491 | 13 |
| 107 | Pd 35 | −0.0103 −0.0171 −0.0000 | 3.14 | 15.641 | 12 |
| 108 | Pd 35 | −0.0001 −0.0019 −0.0199 | 2.89 | 14.114 | 12 |

## The run that the report quotes

```
DAV:   7    -0.356938760243E+03    0.20592E-03   -0.56199E-04  3072   0.984E-02    0.106E-01
DAV:   8    -0.356938717656E+03    0.42586E-04   -0.40542E-04  3024   0.827E-02    0.587E-02
DAV:   9    -0.356938713083E+03    0.45730E-05   -0.48199E-05  2840   0.331E-02    0.287E-02
DAV:  10    -0.356938707913E+03    0.51700E-05   -0.16849E-05  2784   0.238E-02    0.134E-02
DAV:  11    -0.356938705815E+03    0.20980E-05   -0.82841E-06  2488   0.109E-02    0.598E-03
DAV:  12    -0.356938704567E+03    0.12485E-05   -0.16114E-06  1496   0.856E-03    0.197E-03
DAV:  13    -0.356938704257E+03    0.30970E-06   -0.37537E-06  2016   0.643E-03
   1 F= -.35693870E+03 E0= -.35693870E+03  d E =-.311373E-23
```

```
  FREE ENERGIE OF THE ION-ELECTRON SYSTEM (eV)
  ---------------------------------------------------
  free  energy   TOTEN  =      -356.93870426 eV

  energy  without entropy=     -356.93870426  energy(sigma->0) =     -356.93870426
 POSITION                                       TOTAL-FORCE (eV/Angst)
 -----------------------------------------------------------------------------------
      2.46156      2.14948      7.75208        -0.003570     -0.011377      0.007611
      6.29118      2.15151      7.75252        -0.003621     -0.011541      0.007654
      4.36906     -0.40757      9.30516        -0.005374      0.014343     -0.011204
      4.40605      6.03191      9.30942        -0.005496      0.014376     -0.011388
      4.98093      0.90948     10.71204         0.001206      0.000909      0.006652
      1.15131      0.90744     10.71160         0.000477      0.001002      0.007773
      1.05855      2.50592     15.79812         0.044987      0.077207     -0.043163
      4.88817      2.50796     15.79856        -0.001973     -0.003634     -0.004941
      2.93420      2.50755      1.22794         0.000375      0.000989      0.003227
      2.89721     -3.93193      1.22368         0.000339      0.001502      0.002963
      3.10570      5.66024     13.10528         0.051633      0.094740     -0.042674
      3.06870     -0.77924     13.10102        -0.002985      0.002629      0.005449
      4.84596     -0.70810      3.95667        -0.001215     -0.000461     -0.003543
      1.01634     -0.71013      3.95623        -0.001279     -0.000372     -0.003487
      2.98090      2.46521     13.07855        -0.006363      0.055333      0.018767
      6.81052      2.46724     13.07899         0.005214      0.001349      0.006188
      4.80733     -3.91022      3.93661         0.001399     -0.001960     -0.004494
      4.84432      2.52926      3.94086         0.001376     -0.001789     -0.004623
      4.96716     -0.70676     15.80999        -0.010714      0.054360      0.012750
      5.00415      5.73272     15.81425         0.003497     -0.001607     -0.001097
      6.76641     -0.70561      1.23862        -0.001628     -0.000847      0.004612
      2.93679     -0.70764      1.23818        -0.001243     -0.000790      0.003627
      2.99035      3.92526      6.94013         0.004586      0.010950     -0.000369
      2.95336     -2.51422      6.93588         0.004617      0.010978     -0.000403
      4.91307     -2.19457     10.08761         0.002182     -0.013815      0.001977
      4.95006      4.24491     10.09187         0.001744     -0.013526      0.002155
      3.08043      0.80864      6.36782         0.001398      0.002827     -0.006300
      6.91005      0.81067      6.36826         0.001405      0.002810     -0.006334
      2.08669      4.11007     14.45231        -0.092472     -0.313379      0.053408
      5.90602      4.09496     14.45274         0.001719     -0.002958     -0.003274
      3.85432     -5.53529      2.58905        -0.000699     -0.001499      0.003682
      3.89131      0.90419      2.59331        -0.000723     -0.001534      0.004058
      3.97072      0.87217     14.44655         0.001977      0.015136      0.005893
      4.00771      7.31165     14.45081         0.008227      0.018249     -0.016595
      5.78401     -2.31751      2.58313         0.000587      0.001255      0.002751
      1.95439     -2.31954      2.58269         0.000408      0.000144      0.002690
 -----------------------------------------------------------------------------------
    total drift:                               -0.007828      0.002055     -0.004124
```

## Frequencies at the wave vectors that the supercell holds, in THz

(0.500, 0.500, 0.000): 1.61 1.68 1.79 1.92 2.04 2.13 2.17 2.22 2.28 2.31 2.49 2.57 2.67 2.69 2.72 2.74 2.75 2.85 3.20 3.23 3.42 3.46 3.50 3.52 4.07 4.07 4.10 4.12 5.13 5.14 5.17 5.23 6.28 6.31 7.52 7.55 7.57 7.59 9.08 9.10 9.13 9.18 9.21 9.25 9.33 9.36 10.33 10.36 10.40 10.43 14.27 14.32 14.93 14.96

Further known sources of error: the phonons' missing dipole–dipole term.
